# The study of a defect in HSE06 for S1: Se4Si3Cl4

Its self-consistent runs, the preliminary ones and those for corrections included. Energies and band edges depend on the cutoff and k-points, and different programs and functionals share no zero. A gap that is reported also takes in k-points off these meshes
| Program | Functional | Cutoff (eV) | Cell | Å³/atom | k-points | Energy (eV) | Band edges on its mesh (eV) | Pressure (GPa) | Largest force (eV/Å) |
| --- | --- | --- | --- | --- | --- | --- | --- | --- | --- |
| Our DFT code | r2scan+rvv10 | 500 | Si6Se8Cl8 | 27.720 | 10 | −56329.35491 | 3.1159 6.1272 | −0.001 | 0.0488 |
| Our DFT code | r2scan+rvv10 | 500 | Si6Se8Cl8 | 27.531 | 10 | −56329.36023 | 3.1891 6.1422 | 0.000 | 0.0002 |
| Our DFT code | r2scan+rvv10 | 500 | Si6Se8Cl8 | 27.531 | 31 | −56329.36104 | 3.2138 6.1412 | −0.000 | 0.0010 |
| Our DFT code | r2scan (the frozen core as stored) | 500 | Si6Se8Cl8 | 27.531 | 10 | −56348.08408 | 3.1997 6.1721 | 0.523 | 0.0667 |
| Our DFT code | r2scan (the frozen core as stored) | 500 | Si6Se8Cl8 | 27.531 | 31 | −56348.08484 | 3.2240 6.1709 | 0.522 | 0.0666 |
| Our DFT code | r2scan (the frozen core as stored) | 500 | Si6Se8Cl8 | 27.531 | 31 | −56348.08484 | 3.2240 6.1709 |  |  |
| Our DFT code | hse06 (the frozen core as stored) | 500 | Si6Se8Cl8 | 27.531 | 6 | −56241.74473 | 2.8222 6.3837 |  |  |
| Our DFT code | r2scan (the frozen core as stored) | 500 | Si6Se8Cl8 | 27.531 | 20 | −56348.08472 | 3.2043 6.2333 | 0.522 | 0.0666 |
| VASP | r2scan | 330 | Si6Se8Cl8 | 27.531 | 20 | −235.82722 |  | 0.450 | 0.0953 |
| VASP | r2scan+rvv10 | 330 | Si6Se8Cl8 | 27.531 | 20 | −232.19145 |  | −0.082 | 0.0455 |
| Our DFT code | r2scan | 500 | Si6Se8Cl8 | 27.531 | 10 | −56348.09668 | 3.2038 6.1804 | 0.592 | 0.0490 |
| Our DFT code | r2scan | 500 | Si6Se8Cl8 | 27.531 | 31 | −56348.09744 | 3.2280 6.1793 | 0.591 | 0.0483 |
| Our DFT code | r2scan | 500 | Si6Se8Cl8 | 27.531 | 10 | −56348.09668 | 3.2038 6.1804 |  |  |

Its other runs
| Program | Run | Functional | Cutoff or basis | Atoms | k-mesh | Charge | Energy (eV) | Levels round the gap (eV) |
| --- | --- | --- | --- | --- | --- | --- | --- | --- |
| VASP | supercell | pbesol | 300 eV | 66 | one point |  | −294.97430 | 1.365 1.390 4.087 4.244 |
| VASP | supercell | pbesol | 300 eV | 66 | one point | -1 | −291.54433 | 1.705 1.719 4.191 4.372 |
| VASP | supercell | pbesol | 300 eV | 66 | one point | -1 | −291.54105 | 1.603 1.735 4.186 4.363 |
| VASP | supercell | pbesol | 300 eV | 66 | one point | -1 | −292.04144 | 1.213 1.266 3.935 4.086 |
| VASP | supercell | pbesol | 300 eV | 66 | one point | +1 | −294.24193 | 0.927 0.945 0.966 3.704 |
| VASP | supercell | pbesol | 300 eV | 66 | one point | +1 | −294.24195 | 0.930 0.945 0.970 3.700 |
| VASP | supercell | pbesol | 300 eV | 66 | one point | +1 | −294.23501 | 0.932 0.952 0.970 3.704 |
| VASP | supercell | pbesol | 300 eV | 66 | one point |  | −293.23404 | 1.048 1.055 3.811 3.907; 1.066 1.085 1.121 3.823 |
| VASP | supercell | pbesol | 300 eV | 66 | one point |  | −293.23365 | 1.063 1.071 3.818 3.916; 1.079 1.100 1.140 3.830 |
| VASP | supercell | pbesol | 300 eV | 66 | one point |  | −293.22870 | 1.037 1.040 3.799 3.897; 1.056 1.073 1.106 3.811 |
| VASP | supercell | r2scan+rvv10 | 330 eV | 66 | one point |  | −696.53480 | 1.111 1.130 4.253 4.455 |
| VASP | supercell | r2scan+rvv10 | 330 eV | 66 | one point | -1 | −693.69079 | 0.948 1.003 4.092 4.288 |
| VASP | supercell | r2scan+rvv10 | 330 eV | 66 | one point | +1 | −695.30197 | 0.643 0.655 0.677 3.854 |
| VASP | supercell | r2scan+rvv10 | 330 eV | 66 | one point |  | −694.60367 | 0.778 0.786 3.969 4.109; 0.810 0.827 0.871 3.982 |
| VASP | supercell distorted for a carrier | pbesol | 300 eV | 66 | one point | -1 | −291.83960 | 1.245 1.499 3.905 4.056 |
| VASP | supercell distorted for a carrier | pbesol | 300 eV | 66 | one point | -1 | −291.75063 | 1.272 1.685 3.914 4.041 |
| VASP | supercell distorted for a carrier | pbesol | 300 eV | 66 | one point | -1 | −291.74510 | 1.274 1.691 3.913 4.040 |
| VASP | supercell distorted for a carrier | pbesol | 300 eV | 66 | one point | -1 | −290.99180 | 1.262 2.175 3.919 4.056 |
| VASP | supercell distorted for a carrier | r2scan+rvv10 | 330 eV | 66 | one point | -1 | −693.45731 | 0.993 1.329 4.066 4.243 |
| VASP | supercell distorted for a carrier | r2scan+rvv10 | 330 eV | 66 | one point | -1 | −693.57422 | 0.953 1.175 4.074 4.257 |
| VASP | supercell | pbesol | 300 eV | 66 | one point | -1 | −292.04437 | 1.216 1.273 3.945 4.084 |
| VASP | supercell | pbesol | 300 eV | 66 | one point | -1 | −292.04501 | 1.208 1.264 3.938 4.076 |
| VASP | supercell | hse06 | 330 eV | 66 | one point | -1 | −337.63186 | 0.565 0.625 4.364 4.533 |
| VASP | supercell | hse06 | 330 eV | 66 | one point |  | −340.82878 | 0.744 0.769 4.537 4.715 |
| VASP | supercell | hse06 | 330 eV | 66 | one point |  | −338.33205 | 0.446 0.469 4.224 4.299; 0.467 0.482 0.958 4.245 |
